# A shear to the peak of the stress for S1: Na3Li3In3Ga3Cu4C4

Its self-consistent runs, the preliminary ones and those for corrections included. Energies and band edges depend on the program, functional, cutoff and k-points. This build of our DFT code has its own zero of energy, so its totals and levels can't be compared with an earlier build's, and its gaps can differ too
| Program | Functional | Cutoff (eV) | Cell | Å³/atom | k-points | Energy (eV) | Pressure (GPa) | Largest force (eV/Å) |
| --- | --- | --- | --- | --- | --- | --- | --- | --- |
| Our DFT code | r2scan+rvv10 | 500 | Na9Li9Cu12In9Ga9C12 | 16.720 | 22 | −2042.11052 | −0.006 | 0.0054 |
| Our DFT code | r2scan+rvv10 | 500 | Na9Li9Cu12In9Ga9C12 | 16.720 | 58 | −2042.14814 | −0.014 | 0.0293 |
| Our DFT code | r2scan+rvv10 | 500 | Na9Li9Cu12In9Ga9C12 | 16.720 | 42 | −2042.12419 | −0.027 | 0.0013 |
| Our DFT code | r2scan+rvv10 | 500 | Na9Li9Cu12In9Ga9C12 | 16.887 | 42 | −2042.09472 | −0.518 | 0.0012 |
| Our DFT code | r2scan+rvv10 | 500 | Na9Li9Cu12In9Ga9C12 | 16.887 | 42 | −2042.09564 | −0.504 | 0.0007 |
| Our DFT code | r2scan+rvv10 | 500 | Na9Li9Cu12In9Ga9C12 | 16.887 | 42 | −2042.10573 | −0.434 | 0.0007 |
| Our DFT code | r2scan+rvv10 | 500 | Na9Li9Cu12In9Ga9C12 | 16.720 | 42 | −2042.12421 | −0.017 | 0.0005 |
| Our DFT code | r2scan+rvv10 | 500 | Na9Li9Cu12In9Ga9C12 | 16.720 | 42 | −2042.11756 | −0.023 | 0.0011 |
| Our DFT code | r2scan+rvv10 | 500 | Na9Li9Cu12In9Ga9C12 | 16.715 | 42 | −2042.12505 | 0.002 | 0.0017 |
| Our DFT code | r2scan+rvv10 | 500 | Na9Li9Cu12In9Ga9C12 | 16.699 | 42 | −2041.97525 | 0.094 | 0.0011 |
| Our DFT code | r2scan+rvv10 | 500 | Na9Li9Cu12In9Ga9C12 | 16.721 | 42 | −2041.98964 | 0.003 | 0.0009 |
| Our DFT code | r2scan+rvv10 | 500 | Na9Li9Cu12In9Ga9C12 | 16.722 | 42 | −2041.99396 | −0.004 | 0.0024 |
| Our DFT code | r2scan+rvv10 | 500 | Na9Li9Cu12In9Ga9C12 | 16.721 | 42 | −2041.99402 | −0.000 | 0.0008 |
| Our DFT code | r2scan+rvv10 | 500 | Na9Li9Cu12In9Ga9C12 | 16.728 | 42 | −2041.57717 | 0.084 | 0.0025 |
| Our DFT code | r2scan+rvv10 | 500 | Na9Li9Cu12In9Ga9C12 | 16.762 | 42 | −2041.57948 | −0.005 | 0.0010 |
| Our DFT code | r2scan+rvv10 | 500 | Na9Li9Cu12In9Ga9C12 | 16.761 | 42 | −2041.57985 | −0.001 | 0.0009 |
| Our DFT code | r2scan+rvv10 | 500 | Na9Li9Cu12In9Ga9C12 | 16.801 | 42 | −2040.91775 | 0.110 | 0.0015 |
| Our DFT code | r2scan+rvv10 | 500 | Na9Li9Cu12In9Ga9C12 | 16.847 | 42 | −2040.92446 | 0.003 | 0.0008 |
| Our DFT code | r2scan+rvv10 | 500 | Na9Li9Cu12In9Ga9C12 | 16.933 | 42 | −2040.13964 | 0.086 | 0.0003 |
| Our DFT code | r2scan+rvv10 | 500 | Na9Li9Cu12In9Ga9C12 | 16.973 | 42 | −2040.17153 | 0.008 | 0.0003 |
| Our DFT code | r2scan+rvv10 | 500 | Na9Li9Cu12In9Ga9C12 | 16.975 | 42 | −2040.17954 | 0.001 | 0.0007 |
| Our DFT code | r2scan+rvv10 | 500 | Na9Li9Cu12In9Ga9C12 | 17.100 | 42 | −2040.66515 | −0.105 | 0.0007 |
| Our DFT code | r2scan+rvv10 | 500 | Na9Li9Cu12In9Ga9C12 | 17.047 | 42 | −2040.79388 | −0.084 | 0.0007 |
| Our DFT code | r2scan+rvv10 | 500 | Na9Li9Cu12In9Ga9C12 | 16.983 | 42 | −2041.14791 | −0.595 | 0.0023 |
| Our DFT code | r2scan+rvv10 | 500 | Na9Li9Cu12In9Ga9C12 | 16.666 | 42 | −2041.16930 | −0.001 | 0.0016 |
| Our DFT code | r2scan+rvv10 | 500 | Na9Li9Cu12In9Ga9C12 | 16.692 | 42 | −2041.22706 | 0.119 | 0.0004 |
| Our DFT code | r2scan+rvv10 | 500 | Na9Li9Cu12In9Ga9C12 | 16.722 | 42 | −2041.21381 | −0.026 | 0.0007 |
| Our DFT code | r2scan+rvv10 | 500 | Na9Li9Cu12In9Ga9C12 | 16.723 | 42 | −2041.22446 | −0.028 | 0.0013 |
| Our DFT code | r2scan+rvv10 | 500 | Na9Li9Cu12In9Ga9C12 | 16.712 | 42 | −2041.22691 | 0.001 | 0.0010 |
| Our DFT code | r2scan+rvv10 | 500 | Na9Li9Cu12In9Ga9C12 | 17.038 | 42 | −2040.68602 | −0.165 | 0.0004 |
| Our DFT code | r2scan+rvv10 | 500 | Na9Li9Cu12In9Ga9C12 | 16.990 | 42 | −2040.83562 | −0.089 | 0.0007 |
| Our DFT code | r2scan+rvv10 | 500 | Na9Li9Cu12In9Ga9C12 | 16.957 | 42 | −2040.93467 | −0.045 | 0.0006 |
| Our DFT code | r2scan+rvv10 | 500 | Na9Li9Cu12In9Ga9C12 | 16.929 | 42 | −2040.98279 | 0.001 | 0.0015 |
| Our DFT code | r2scan+rvv10 | 500 | Na9Li9Cu12In9Ga9C12 | 16.928 | 42 | −2040.98989 | −0.019 | 0.0006 |
| Our DFT code | r2scan+rvv10 | 500 | Na9Li9Cu12In9Ga9C12 | 16.916 | 42 | −2040.98918 | 0.010 | 0.0011 |
| Our DFT code | r2scan+rvv10 | 500 | Na9Li9Cu12In9Ga9C12 | 16.915 | 42 | −2040.98288 | 0.026 | 0.0018 |
| Our DFT code | r2scan+rvv10 | 500 | Na9Li9Cu12In9Ga9C12 | 16.924 | 42 | −2040.98808 | 0.006 | 0.0006 |
| Our DFT code | r2scan+rvv10 | 500 | Na9Li9Cu12In9Ga9C12 | 16.925 | 42 | −2040.98871 | −0.001 | 0.0012 |
| Our DFT code | r2scan+rvv10 | 500 | Na9Li9Cu12In9Ga9C12 | 17.006 | 42 | −2039.99802 | −0.081 | 0.0018 |
| Our DFT code | r2scan+rvv10 | 500 | Na9Li9Cu12In9Ga9C12 | 16.960 | 42 | −2040.74152 | −0.036 | 0.0021 |
| Our DFT code | r2scan+rvv10 | 500 | Na9Li9Cu12In9Ga9C12 | 16.885 | 42 | −2040.86075 | 0.103 | 0.0019 |
| Our DFT code | r2scan+rvv10 | 500 | Na9Li9Cu12In9Ga9C12 | 16.910 | 42 | −2040.97122 | 0.017 | 0.0016 |
| Our DFT code | r2scan+rvv10 | 500 | Na9Li9Cu12In9Ga9C12 | 16.910 | 42 | −2041.02917 | −0.004 | 0.0008 |
| Our DFT code | r2scan+rvv10 | 500 | Na9Li9Cu12In9Ga9C12 | 16.897 | 42 | −2041.04482 | 0.030 | 0.0006 |
| Our DFT code | r2scan+rvv10 | 500 | Na9Li9Cu12In9Ga9C12 | 16.893 | 42 | −2041.01519 | 0.070 | 0.0005 |
| Our DFT code | r2scan+rvv10 | 500 | Na9Li9Cu12In9Ga9C12 | 16.911 | 42 | −2041.04779 | 0.014 | 0.0005 |
| Our DFT code | r2scan+rvv10 | 500 | Na9Li9Cu12In9Ga9C12 | 16.916 | 42 | −2041.04751 | 0.005 | 0.0014 |
| Our DFT code | r2scan+rvv10 | 500 | Na9Li9Cu12In9Ga9C12 | 16.919 | 42 | −2041.04729 | 0.000 | 0.0007 |
